# A search for hops corrected by DFT for F1-1: Na5Zn3CuSi3Se3Cl18

Its self-consistent runs
| Program | Functional | Cutoff (eV) | Cell | Å³/atom | k-points | Energy (eV) | Pressure (GPa) | Largest force (eV/Å) |
| --- | --- | --- | --- | --- | --- | --- | --- | --- |
| VASP | r2scan+rvv10 (charge +1) | 600 | Na11Cu2Zn6Si6Se6Cl36 | 24.885 | 1 | −551.49111 | −0.640 | 0.2016 |
| VASP | r2scan+rvv10 (charge +1) | 600 | Na11Cu2Zn6Si6Se6Cl36 | 24.885 | 1 | −551.51975 | −0.485 | 0.0327 |
| VASP | r2scan+rvv10 (charge +1) | 600 | Na11Cu2Zn6Si6Se6Cl36 | 24.885 | 1 | −551.25785 | −0.580 | 0.1365 |
| VASP | r2scan+rvv10 (charge +1) | 600 | Na11Cu2Zn6Si6Se6Cl36 | 24.885 | 1 | −551.25626 | −0.699 | 0.3065 |
| VASP | r2scan+rvv10 (charge +1) | 600 | Na11Cu2Zn6Si6Se6Cl36 | 24.885 | 1 | −551.30235 | −0.488 | 0.0759 |
| VASP | r2scan+rvv10 (charge +1) | 600 | Na11Cu2Zn6Si6Se6Cl36 | 24.885 | 1 | −550.72930 | −0.479 | 1.2817 |
| VASP | r2scan+rvv10 (charge +1) | 600 | Na11Cu2Zn6Si6Se6Cl36 | 24.885 | 1 | −550.79691 | −0.540 | 0.2502 |
| VASP | r2scan+rvv10 (charge +1) | 600 | Na11Cu2Zn6Si6Se6Cl36 | 24.885 | 1 | −550.79881 | −0.541 | 0.2335 |
| VASP | r2scan+rvv10 (charge +1) | 600 | Na11Cu2Zn6Si6Se6Cl36 | 24.885 | 1 | −550.76409 | −0.441 | 0.3569 |
| VASP | r2scan+rvv10 (charge +1) | 600 | Na11Cu2Zn6Si6Se6Cl36 | 24.885 | 1 | −550.82104 | −0.264 | 0.0587 |
| VASP | r2scan+rvv10 (charge +1) | 600 | Na11Cu2Zn6Si6Se6Cl36 | 24.885 | 1 | −551.00828 | −0.453 | 0.2160 |
| VASP | r2scan+rvv10 (charge +1) | 600 | Na11Cu2Zn6Si6Se6Cl36 | 24.885 | 1 | −551.04445 | −0.329 | 0.0363 |
| VASP | r2scan+rvv10 (charge +1) | 600 | Na11Cu2Zn6Si6Se6Cl36 | 24.885 | 1 | −551.09425 | −0.569 | 0.2545 |
| VASP | r2scan+rvv10 (charge +1) | 600 | Na11Cu2Zn6Si6Se6Cl36 | 24.885 | 1 | −551.13484 | −0.410 | 0.0539 |
